# Charges and bonding: Zr5Po4F12, polymorph S14

Calculated with VASP (r²SCAN+rVV10, r²SCAN and HSE06).

The nominal charges in Zr5Po4F12 are Zr +4, Po -2 and F -1.

Charges and bonding of Zr5Po4F12 in polymorph S14
Structure: S14 (P1), 42 atoms
Method: Bader basins of the density in r²SCAN with rVV10, by critic2

Bader charges (e) and basin volumes (Å³), as each element's mean (± is the change with lighter settings and to HSE06, and at least 0.01)
Zr: +2.39 ± 0.05, nominal charge +4, volume 12.3, sites from +1.65 to +2.91
Po: -0.71 ± 0.02, nominal charge -2, volume 46.8, sites from -0.82 to -0.63
F: -0.76 ± 0.01, nominal charge -1, volume 13.8, sites from -0.80 to -0.73
Nominal charges are assumed with the formula, for every polymorph alike, and need not be this structure's oxidation states

Hirshfeld charges (e), as each element's mean
Zr +0.54, Po -0.08, F -0.20

Least density on the line between neighbours (e/Å³), as a mean, with their mean distance and the ELF there
Zr–F: 0.51 at 2.15 Å, ELF 0.14
Zr–Po: 0.28 at 3.09 Å, ELF 0.47
Zr–Zr: 0.09 at 3.94 Å, ELF 0.19

Range of the smooth density's electrostatic energy at the nuclei, among each element's sites (eV; not core levels: no exchange, correlation or one-centre terms)
Zr 2.46, Po 0.58, F 1.17

Wall time and hardware
Rough PBE steps, only to start the orbitals (for the charges), in VASP at 600 eV, 42 atoms of S14 (P1), 10 k-points, 254 bands: 532 s on 16 CPU cores (AMD EPYC)
r²SCAN+rVV10, self-consistent (for the charges), in VASP at 600 eV, 42 atoms of S14 (P1), 10 k-points, 254 bands: 580 s on 16 CPU cores (AMD EPYC)
r²SCAN+rVV10, ELF of converged orbitals (for the charges), in VASP at 600 eV, 42 atoms of S14 (P1), 10 k-points, 256 bands: 15 s on 16 CPU cores (AMD EPYC)
Rough PBE steps, only to start the orbitals (for the charges' error bars), in VASP at 500 eV, 42 atoms of S14 (P1), 4 k-points, 254 bands: 147 s on 16 CPU cores (AMD EPYC)
r²SCAN, self-consistent (for the charges' error bars), in VASP at 500 eV, 42 atoms of S14 (P1), 4 k-points, 254 bands: 181 s on 16 CPU cores (AMD EPYC)
HSE06, self-consistent from converged r²SCAN orbitals (for the charges' error bars), in VASP at 500 eV, 42 atoms of S14 (P1), 4 k-points, 256 bands: 3042 s on 16 CPU cores (AMD EPYC)
Bader basins in critic2, 42 atoms of S14 (P1), grid 120×120×216: 10.8 s with 16 CPU threads (AMD EPYC)
Hirshfeld charges in critic2, 42 atoms of S14 (P1), grid 120×120×216: 14.5 s with 16 CPU threads (AMD EPYC)
